# A search for the easiest hydrolysis for F1-1: LiInAgAuI6

Its self-consistent runs, the preliminary ones and those for corrections included. Energies and band edges depend on the cutoff and k-points, and different programs and functionals share no zero
| Program | Functional | Cutoff (eV) | Cell | Å³/atom | k-points | Energy (eV) | Pressure (GPa) | Largest force (eV/Å) |
| --- | --- | --- | --- | --- | --- | --- | --- | --- |
| VASP | r2scan+rvv10 (spin) | 500 | Li1I1 | 26.575 | 10 | −31.13830 |  | 0.0000 |
| VASP | r2scan+rvv10 | 600 | Li1I1 | 26.802 | 8 | −31.13117 | −0.007 | 0.0000 |
| VASP | r2scan+rvv10 | 600 | Li1I1 | 26.802 | 20 | −31.14551 | −0.154 | 0.0000 |
| VASP | r2scan+rvv10 (spin) | 500 | I8Au2Ag2 | 36.073 | 9 | −332.59766 |  | 0.1681 |
| VASP | r2scan+rvv10 | 600 | I8Au2Ag2 | 34.163 | 9 | −332.81139 | −0.005 | 0.0077 |
| VASP | r2scan+rvv10 | 600 | I8Au2Ag2 | 34.163 | 29 | −332.81292 | −0.006 | 0.0086 |
| VASP | r2scan+rvv10 | 600 | I8Au2Ag2 | 34.163 | 20 | −332.81371 | −0.009 | 0.0091 |
| VASP | r2scan+rvv10 (spin) | 500 | In1Ag1I4 | 42.815 | 5 | −141.28781 |  | 0.0257 |
| VASP | r2scan+rvv10 | 600 | In1Ag1I4 | 40.975 | 5 | −141.33024 | −0.001 | 0.0044 |
| VASP | r2scan+rvv10 | 600 | In1Ag1I4 | 40.975 | 14 | −141.37982 | −0.116 | 0.0291 |
| VASP | r2scan+rvv10 (spin) | 500 | Li4In4I16 | 40.375 | 4 | −515.31622 |  | 0.0679 |
| VASP | r2scan+rvv10 | 600 | Li4In4I16 | 38.089 | 3 | −515.47320 | 0.016 | 0.0076 |
| VASP | r2scan+rvv10 | 600 | Li4In4I16 | 38.089 | 11 | −515.50469 | −0.021 | 0.0137 |
| VASP | r2scan+rvv10 | 600 | O1H2 | 650.000 | 1 | −15.06426 | −0.002 | 0.0012 |
| VASP | r2scan+rvv10 | 600 | H1I1 | 975.000 | 1 | −27.42245 | 0.003 | 0.0047 |
| VASP | r2scan+rvv10 | 600 | H1I1 | 975.000 | 1 | −27.42405 | −0.000 | 0.0124 |
| VASP | r2scan+rvv10 (spin) | 500 | In4H12O12 | 9.056 | 6 | −238.44565 |  | 0.1404 |
| VASP | r2scan+rvv10 | 600 | In4H12O12 | 8.924 | 6 | −238.50581 | 0.040 | 0.0222 |
| VASP | r2scan+rvv10 | 600 | In4H12O12 | 8.924 | 23 | −238.50641 | 0.049 | 0.0235 |
| VASP | r2scan+rvv10 (spin) | 500 | Ag4I4 | 34.133 | 8 | −174.39023 |  | 0.0677 |
| VASP | r2scan+rvv10 | 600 | Ag4I4 | 32.146 | 4 | −174.52116 | 0.008 | 0.0123 |
| VASP | r2scan+rvv10 | 600 | Ag4I4 | 32.146 | 16 | −174.55678 | −0.095 | 0.0180 |
| VASP | r2scan+rvv10 (spin) | 500 | Li2Au2I8 | 35.010 | 6 | −307.71957 |  | 0.0948 |
| VASP | r2scan+rvv10 | 600 | Li2Au2I8 | 33.463 | 5 | −307.78333 | 0.012 | 0.0073 |
| VASP | r2scan+rvv10 | 600 | Li2Au2I8 | 33.463 | 21 | −307.79130 | −0.071 | 0.0208 |
